# Thermal conductivity of the lattice: Zn3Ga8Co, polymorph S91

Zn3Ga8Co is treated as an alloy, with no charges.

Thermal conductivity of the lattice of polymorph S91, from three-phonon and isotope scattering in the learned potential (phono3py, relaxation times, with the terms between branches)
| T (K) | Mean over directions (W/(m K)) | Share from coherence between branches |
| --- | --- | --- |
| 100 | 2.20 | 12% |
| 200 | 1.31 | 28% |
| 300 | 1.01 | 38% |
| 600 | 0.701 | 55% |
| 900 | 0.583 | 64% |

At 300 K, in W/(m K)
| Mean | Error bar | Along a | Along b | Along c | Mean with 30 nm grains |
| --- | --- | --- | --- | --- | --- |
| 1.0 | ±0.3 | 0.723 | 0.723 | 1.60 | 0.860 |

Sources of the error bar of S91, added in quadrature
| Source | Arithmetic | Change (W/(m K)) |
| --- | --- | --- |
| Mesh, carried on to an endless one | (1.014 − 0.892)/(∛(245/75) − 1) | 0.252 |
| Range of the constants | 0.865 − 0.892 | −0.027 |

Diffusivity κ/C and effusivity √(κC) of S91, from the mean conductivity and the harmonic heat capacity
| T (K) | κ (W/(m K)) | C (MJ/(m³ K)) | Diffusivity (mm²/s) | Effusivity (W √s/(m² K)) |
| --- | --- | --- | --- | --- |
| 100 | 2.20 | 1.90 | 1.16 | 2040 |
| 300 | 1.01 | 2.45 | 0.413 | 1580 |
| 600 | 0.701 | 2.52 | 0.278 | 1330 |

The modes of S91 at 300 K, with medians weighted by the heat carried as particles
| Median frequency (THz) | Speed (km/s) | Lifetime (ps) | Mean free path (nm) |
| --- | --- | --- | --- |
| 1.1 | 1.85 | 3.4 | 6.0 |

Anharmonicity of S91
| T (K) | Width ÷ frequency, capped at 100%, mean by heat capacity | Heat capacity in overdamped modes | Anharmonic share of the rms force |
| --- | --- | --- | --- |
| 100 | 1.9% | 0.0% | 20% |
| 300 | 6.1% | 0.0% | 33% |
| 600 | 12.2% | 0.0% | 45% |

Limits and warnings
The bar is the mean's alone, and covers the mesh and the range of the third-order constants, but those constants weren't tested against DFT for S91. It doesn't cover the harmonic supercell's size, four-phonon scattering, the shift of frequencies with temperature or defects, which may matter more.
The cell of S91 nearly repeats one of 12 atoms. In such a cell this method tends to give too low a conductivity and too high a share from coherence, which the bar doesn't cover.
In S91 a coarser mesh changes the value at 300 K by −12%, so it isn't converged to better than that.
This is the lattice's part alone. If it is a metal, as in the DFT that relaxed it, the electrons carry heat too and scatter the phonons, and both are left out.
In S91 45% of the rms force at 600 K isn't harmonic, so its values at that temperature and above are rough.
The values are for a perfect crystal, and assume that the phase survives at each temperature.

Wall time and hardware
The test of anharmonicity, the third-order constants and phono3py's three runs, in the learned potential, for S91 (24 atoms in the cell): 150 s on one H100 and 20 CPU cores, both shared with up to five other calculations.


